# A search under pressure: LuTa3SeBr22

DFT here is VASP in r²SCAN+rVV10.

S29 at 12 GPa, as DFT relaxed it:
P1; a 5.883, b 6.454, c 16.657, α 83.7, β 80.6, γ 89.3
Lu 0.537 0.714 0.786
Ta 0.289 0.702 0.368
Ta 0.386 0.078 0.169
Ta 0.693 0.148 0.622
Se 0.995 0.526 0.927
Br 0.265 0.042 0.043
Br 0.870 0.822 0.593
Br 0.935 0.894 0.399
Br 0.185 0.715 0.222
Br 0.653 0.550 0.313
Br 0.315 0.955 0.674
Br 0.105 0.546 0.054
Br 0.189 0.896 0.873
Br 0.098 0.374 0.400
Br 0.572 0.230 0.491
Br 0.019 0.224 0.226
Br 0.635 0.733 0.951
Br 0.403 0.736 0.497
Br 0.772 0.077 0.770
Br 0.807 0.202 0.961
Br 0.040 0.345 0.589
Br 0.573 0.406 0.134
Br 0.954 0.547 0.766
Br 0.736 0.882 0.136
Br 0.488 0.063 0.316
Br 0.376 0.352 0.870
Br 0.475 0.465 0.667
Lu has 7 Br at 2.65–2.90 Å; Ta has 6 Br at 2.36–2.63 Å; Se has 6 Br at 2.34–2.71 Å.

VASP's OSZICAR for S29 at 12 GPa, and the stress from its OUTCAR, to which the script adds a correction for the finite basis (the Pulay stress):
       N       E                     dE             d eps       ncg     rms          rms(c)
DAV:   1    -0.513380642844E+03   -0.51338E+03   -0.66813E+00  6336   0.114E+01    0.688E+01
DAV:   2    -0.513231397964E+03    0.14924E+00   -0.43254E-01  8216   0.426E+00    0.412E+01
DAV:   3    -0.513320401684E+03   -0.89004E-01   -0.19391E-01  6744   0.210E+00    0.541E+00
DAV:   4    -0.513228769393E+03    0.91632E-01   -0.65245E-02  6840   0.138E+00    0.995E-01
DAV:   5    -0.513233661393E+03   -0.48920E-02   -0.26866E-02  7352   0.494E-01    0.729E-01
DAV:   6    -0.513233786511E+03   -0.12512E-03   -0.33630E-03  6864   0.147E-01    0.133E-01
DAV:   7    -0.513233742226E+03    0.44285E-04   -0.26464E-04  8440   0.833E-02    0.304E-02
DAV:   8    -0.513233749733E+03   -0.75065E-05   -0.58516E-05  7320   0.387E-02
   1 F= -.51323375E+03 E0= -.51323375E+03  d E =-.159660E-14
  in kB     119.80807   119.93334   120.05176    -0.00963     0.02757    -0.03654
  external pressure =      119.93 kB  Pullay stress =        0.00 kB

S1 at 12 GPa, as DFT relaxed it:
P1; a 5.923, b 6.512, c 16.665, α 100.0, β 100.1, γ 90.2
Lu 0.619 0.780 0.187
Ta 0.344 0.657 0.629
Ta 0.442 0.069 0.829
Ta 0.709 0.171 0.383
Se 0.067 0.558 0.075
Br 0.686 0.056 0.958
Br 0.865 0.801 0.334
Br 0.660 0.844 0.594
Br 0.592 0.698 0.777
Br 0.036 0.521 0.687
Br 0.015 0.303 0.324
Br 0.831 0.555 0.946
Br 0.950 0.949 0.135
Br 0.501 0.327 0.595
Br 0.954 0.165 0.512
Br 0.750 0.204 0.771
Br 0.387 0.760 0.033
Br 0.097 0.667 0.501
Br 0.462 0.148 0.235
Br 0.228 0.235 0.040
Br 0.392 0.982 0.416
Br 0.286 0.400 0.862
Br 0.282 0.610 0.237
Br 0.121 0.884 0.861
Br 0.197 0.028 0.682
Br 0.753 0.399 0.134
Br 0.548 0.501 0.415
Lu has 6 Br at 2.60–2.67 Å; Ta has 6 Br at 2.36–2.63 Å; Se has 6 Br at 2.34–2.73 Å.

VASP's OSZICAR for S1 at 12 GPa, and the stress from its OUTCAR, to which the script adds a correction for the finite basis (the Pulay stress):
       N       E                     dE             d eps       ncg     rms          rms(c)
DAV:   1    -0.513541365669E+03   -0.51354E+03   -0.66714E+00  6216   0.104E+01    0.692E+01
DAV:   2    -0.513384571223E+03    0.15679E+00   -0.42275E-01  8040   0.388E+00    0.415E+01
DAV:   3    -0.513474466236E+03   -0.89895E-01   -0.17431E-01  6832   0.217E+00    0.541E+00
DAV:   4    -0.513382206720E+03    0.92260E-01   -0.59326E-02  6888   0.132E+00    0.103E+00
DAV:   5    -0.513387704648E+03   -0.54979E-02   -0.26539E-02  6504   0.419E-01    0.705E-01
DAV:   6    -0.513387712941E+03   -0.82931E-05   -0.24388E-03  7960   0.150E-01    0.135E-01
DAV:   7    -0.513387689544E+03    0.23397E-04   -0.21782E-04  6672   0.476E-02    0.720E-02
DAV:   8    -0.513387695859E+03   -0.63149E-05   -0.66649E-05  6880   0.305E-02
   1 F= -.51338770E+03 E0= -.51338770E+03  d E =-.870377E-68
  in kB     119.68201   119.83346   120.07061    -0.00640     0.06854    -0.06454
  external pressure =      119.86 kB  Pullay stress =        0.00 kB

S2 at 12 GPa, as DFT relaxed it:
P1; a 5.913, b 6.490, c 18.234, α 90.1, β 90.1, γ 117.1
Lu 0.613 0.626 0.188
Ta 0.327 0.063 0.628
Ta 0.440 0.271 0.829
Ta 0.703 0.819 0.384
Se 0.062 0.517 0.075
Br 0.542 0.120 0.935
Br 0.092 0.874 0.159
Br 0.784 0.307 0.618
Br 0.439 0.930 0.752
Br 0.887 0.847 0.664
Br 0.587 0.961 0.262
Br 0.972 0.681 0.969
Br 0.603 0.274 0.110
Br 0.343 0.739 0.572
Br 0.142 0.040 0.346
Br 0.880 0.485 0.793
Br 0.131 0.370 0.210
Br 0.231 0.223 0.523
Br 0.247 0.574 0.393
Br 0.075 0.199 0.016
Br 0.804 0.661 0.489
Br 0.420 0.593 0.885
Br 0.714 0.477 0.311
Br 0.982 0.019 0.842
Br 0.325 0.402 0.706
Br 0.534 0.766 0.058
Br 0.687 0.139 0.443
Lu has 6 Br at 2.59–2.67 Å; Ta has 6 Br at 2.37–2.62 Å; Se has 6 Br at 2.35–2.74 Å.

VASP's OSZICAR for S2 at 12 GPa, and the stress from its OUTCAR, to which the script adds a correction for the finite basis (the Pulay stress):
       N       E                     dE             d eps       ncg     rms          rms(c)
DAV:   1    -0.513556689077E+03   -0.51356E+03   -0.66669E+00  6928   0.105E+01    0.692E+01
DAV:   2    -0.513411820091E+03    0.14487E+00   -0.40897E-01  8872   0.391E+00    0.415E+01
DAV:   3    -0.513493728318E+03   -0.81908E-01   -0.16607E-01  7712   0.218E+00    0.518E+00
DAV:   4    -0.513410987374E+03    0.82741E-01   -0.55068E-02  7688   0.133E+00    0.103E+00
DAV:   5    -0.513415861307E+03   -0.48739E-02   -0.24566E-02  7152   0.408E-01    0.799E-01
DAV:   6    -0.513415879310E+03   -0.18002E-04   -0.24289E-03  8688   0.142E-01    0.132E-01
DAV:   7    -0.513415848758E+03    0.30552E-04   -0.19308E-04  8400   0.491E-02    0.506E-02
DAV:   8    -0.513415854974E+03   -0.62168E-05   -0.58412E-05  7392   0.305E-02
   1 F= -.51341585E+03 E0= -.51341585E+03  d E =-.121682E-14
  in kB     119.95265   119.78440   119.86507    -0.05533    -0.01908     0.05061
  external pressure =      119.87 kB  Pullay stress =        0.00 kB

LuBr3 at 12 GPa, as DFT relaxed it:
Cmcm; a 3.673, b 11.339, c 8.481, α 90.0, β 90.0, γ 90.0
Lu 4c 0.000 0.245 0.250
Br 8f 0.000 0.138 0.562
Br 4c 0.500 0.071 0.250
Lu has 8 Br at 2.70–2.91 Å.

VASP's OSZICAR for LuBr3 at 12 GPa, and the stress from its OUTCAR, to which the script adds a correction for the finite basis (the Pulay stress):
       N       E                     dE             d eps       ncg     rms          rms(c)
DAV:   1    -0.167908916880E+03   -0.16791E+03   -0.21622E+00  5040   0.148E+01    0.124E+00
DAV:   2    -0.167888113774E+03    0.20803E-01   -0.20580E-01  5592   0.727E+00    0.458E-01
DAV:   3    -0.167888885616E+03   -0.77184E-03   -0.39194E-02  5304   0.161E+00    0.189E-01
DAV:   4    -0.167890348579E+03   -0.14630E-02   -0.52265E-03  5360   0.548E-01    0.102E-01
DAV:   5    -0.167891105143E+03   -0.75656E-03   -0.80982E-04  5304   0.243E-01    0.265E-02
DAV:   6    -0.167891067959E+03    0.37184E-04   -0.13787E-04  5408   0.165E-01    0.131E-02
DAV:   7    -0.167891142856E+03   -0.74897E-04   -0.24927E-05  4000   0.324E-02    0.243E-03
DAV:   8    -0.167891148620E+03   -0.57639E-05   -0.14807E-06  2184   0.867E-03    0.124E-03
DAV:   9    -0.167891157811E+03   -0.91913E-05   -0.76690E-07  2156   0.551E-03    0.991E-04
DAV:  10    -0.167891158288E+03   -0.47658E-06   -0.11668E-07  2144   0.692E-03
   1 F= -.16789116E+03 E0= -.16789116E+03  d E =-.701634E-19
  in kB     118.57130   118.76169   118.83887     0.00000    -0.00000     0.00000
  external pressure =      118.72 kB  Pullay stress =        0.00 kB

TaSeBr9 at 12 GPa, as DFT relaxed it:
R3m; a 10.146, b 10.146, c 16.876, α 90.0, β 90.0, γ 120.0
Ta 3a 0.333 0.667 0.516
Ta 3a 0.333 0.667 0.016
Se 3a 0.333 0.667 0.806
Se 3a 0.333 0.667 0.307
Br 9b 0.098 0.549 0.242
Br 9b 0.217 0.434 0.089
Br 9b 0.447 0.553 0.921
Br 9b 0.560 0.780 0.419
Br 9b 0.117 0.883 0.920
Br 9b 0.549 0.451 0.410
Ta has 6 Br at 2.37–2.58 Å; Se has 6 Br at 2.33–2.78 Å.

VASP's OSZICAR for TaSeBr9 at 12 GPa, and the stress from its OUTCAR, to which the script adds a correction for the finite basis (the Pulay stress):
       N       E                     dE             d eps       ncg     rms          rms(c)
DAV:   1    -0.374728050982E+03   -0.37473E+03   -0.49390E+00  1384   0.907E+00    0.598E+01
DAV:   2    -0.374678359777E+03    0.49691E-01   -0.15269E-01  1592   0.148E+00    0.366E+01
DAV:   3    -0.374714967034E+03   -0.36607E-01   -0.96798E-02  1448   0.143E+00    0.386E+00
DAV:   4    -0.374678329026E+03    0.36638E-01   -0.34262E-02  1456   0.812E-01    0.770E-01
DAV:   5    -0.374679750198E+03   -0.14212E-02   -0.10335E-02  1552   0.308E-01    0.360E-01
DAV:   6    -0.374679792272E+03   -0.42074E-04   -0.17612E-03  1592   0.109E-01    0.794E-02
DAV:   7    -0.374679746881E+03    0.45391E-04   -0.11874E-04  1600   0.379E-02    0.372E-02
DAV:   8    -0.374679746688E+03    0.19294E-06   -0.41291E-05  1424   0.163E-02
   1 F= -.37467975E+03 E0= -.37467975E+03  d E =-.583316E-58
  in kB     119.80057   119.80057   119.70360     0.00000    -0.00000     0.00000
  external pressure =      119.77 kB  Pullay stress =        0.00 kB

TaBr5 at 12 GPa, as DFT relaxed it:
C2/m; a 17.565, b 17.073, c 5.495, α 90.0, β 90.3, γ 90.0
Ta 4h 0.000 0.388 0.500
Ta 8j 0.333 0.388 0.995
Br 4i 0.392 0.500 0.736
Br 8j 0.893 0.798 0.728
Br 8j 0.945 0.901 0.253
Br 8j 0.274 0.297 0.261
Br 4i 0.275 0.500 0.255
Br 8j 0.112 0.401 0.245
Br 8j 0.221 0.401 0.739
Br 8j 0.940 0.298 0.230
Br 4i 0.942 0.500 0.239
Ta has 6 Br at 2.37–2.60 Å.

VASP's OSZICAR for TaBr5 at 12 GPa, and the stress from its OUTCAR, to which the script adds a correction for the finite basis (the Pulay stress):
       N       E                     dE             d eps       ncg     rms          rms(c)
DAV:   1    -0.727239834956E+03   -0.72724E+03   -0.99785E+00  3456   0.108E+01    0.990E+01
DAV:   2    -0.726975268767E+03    0.26457E+00   -0.51613E-01  3840   0.234E+00    0.596E+01
DAV:   3    -0.727137968751E+03   -0.16270E+00   -0.23806E-01  3616   0.212E+00    0.672E+00
DAV:   4    -0.726964364789E+03    0.17360E+00   -0.80671E-02  3640   0.126E+00    0.143E+00
DAV:   5    -0.726976190994E+03   -0.11826E-01   -0.50884E-02  3896   0.449E-01    0.393E-01
DAV:   6    -0.726975914727E+03    0.27627E-03   -0.24395E-03  3872   0.126E-01    0.210E-01
DAV:   7    -0.726975839003E+03    0.75724E-04   -0.51208E-04  3872   0.528E-02    0.171E-01
DAV:   8    -0.726975846098E+03   -0.70945E-05   -0.51514E-05  3552   0.171E-02
   1 F= -.72697585E+03 E0= -.72697585E+03  d E =-.836539E-11
  in kB     119.61555   120.98633   119.27930     0.00000    -0.00000     0.15028
  external pressure =      119.96 kB  Pullay stress =        0.00 kB
